# A shear to the peak of the stress for F1-1: K6CaPbSe4O12F2

Its self-consistent runs, the preliminary ones and those for corrections included. Energies and band edges depend on the cutoff and k-points, and different programs and functionals share no zero. A gap that is reported also takes in k-points off these meshes
| Program | Functional | Cutoff (eV) | Cell | Å³/atom | k-points | Energy (eV) | Band edges on its mesh (eV) | Pressure (GPa) | Largest force (eV/Å) |
| --- | --- | --- | --- | --- | --- | --- | --- | --- | --- |
| Our DFT code | r2scan+rvv10 | 500 | K12Ca2Pb2Se8O24F4 | 16.947 | 7 | −106690.08281 | 4.7108 9.1807 | −0.000 | 0.0002 |
| Our DFT code | r2scan+rvv10 | 500 | K12Ca2Pb2Se8O24F4 | 16.947 | 26 | −106690.08264 | 4.7291 9.1747 | 0.000 | 0.0004 |
| Our DFT code | r2scan+rvv10 | 500 | K12Ca2Pb2Se8O24F4 | 16.947 | 10 | −106690.07633 | 4.7186 9.1922 | −0.034 | 0.0025 |
| Our DFT code | r2scan+rvv10 | 500 | K12Ca2Pb2Se8O24F4 | 17.116 | 10 | −106690.05581 | 4.6069 9.0938 | −0.408 | 0.0013 |
| Our DFT code | r2scan+rvv10 | 500 | K12Ca2Pb2Se8O24F4 | 17.116 | 10 | −106690.05708 | 4.6081 9.0926 | −0.436 | 0.0012 |
| Our DFT code | r2scan+rvv10 | 500 | K12Ca2Pb2Se8O24F4 | 17.116 | 10 | −106690.05839 | 4.6213 9.0861 | −0.365 | 0.0005 |
| Our DFT code | r2scan+rvv10 | 500 | K12Ca2Pb2Se8O24F4 | 16.947 | 10 | −106690.06921 | 4.7222 9.2039 | −0.033 | 0.0012 |
| Our DFT code | r2scan+rvv10 | 500 | K12Ca2Pb2Se8O24F4 | 16.947 | 10 | −106690.06910 | 4.7396 9.2057 | −0.040 | 0.0008 |
| Our DFT code | r2scan+rvv10 | 500 | K12Ca2Pb2Se8O24F4 | 16.928 | 10 | −106690.07799 | 4.7161 9.1938 | −0.001 | 0.0005 |
| Our DFT code | r2scan+rvv10 | 500 | K12Ca2Pb2Se8O24F4 | 16.928 | 10 | −106690.07800 | 4.7170 9.1949 | −0.000 | 0.0005 |
| Our DFT code | r2scan+rvv10 | 500 | K12Ca2Pb2Se8O24F4 | 16.871 | 10 | −106689.99243 | 4.7166 9.1613 | −0.043 | 0.0009 |
| Our DFT code | r2scan+rvv10 | 500 | K12Ca2Pb2Se8O24F4 | 16.847 | 10 | −106689.99732 | 4.7382 9.1862 | 0.002 | 0.0010 |
| Our DFT code | r2scan+rvv10 | 500 | K12Ca2Pb2Se8O24F4 | 16.846 | 10 | −106689.99765 | 4.7422 9.1859 | −0.005 | 0.0014 |
| Our DFT code | r2scan+rvv10 | 500 | K12Ca2Pb2Se8O24F4 | 16.841 | 10 | −106689.99762 | 4.7481 9.1911 | −0.001 | 0.0003 |
| Our DFT code | r2scan+rvv10 | 500 | K12Ca2Pb2Se8O24F4 | 16.723 | 10 | −106689.70789 | 4.9474 9.2283 | −0.079 | 0.0006 |
| Our DFT code | r2scan+rvv10 | 500 | K12Ca2Pb2Se8O24F4 | 16.715 | 10 | −106689.73463 | 4.9452 9.2152 | −0.022 | 0.0010 |
| Our DFT code | r2scan+rvv10 | 500 | K12Ca2Pb2Se8O24F4 | 16.659 | 10 | −106689.73195 | 4.9992 9.2667 | −0.019 | 0.0018 |
| Our DFT code | r2scan+rvv10 | 500 | K12Ca2Pb2Se8O24F4 | 16.671 | 10 | −106689.73716 | 4.9867 9.2511 | −0.006 | 0.0025 |
| Our DFT code | r2scan+rvv10 | 500 | K12Ca2Pb2Se8O24F4 | 16.496 | 10 | −106689.19270 | 5.1385 9.3746 | 0.172 | 0.0017 |
| Our DFT code | r2scan+rvv10 | 500 | K12Ca2Pb2Se8O24F4 | 16.644 | 10 | −106689.23933 | 5.0173 9.2593 | 0.014 | 0.0013 |
| Our DFT code | r2scan+rvv10 | 500 | K12Ca2Pb2Se8O24F4 | 16.650 | 10 | −106689.23857 | 5.0136 9.2639 | 0.008 | 0.0019 |
| Our DFT code | r2scan+rvv10 | 500 | K12Ca2Pb2Se8O24F4 | 16.626 | 10 | −106688.57648 | 5.0358 9.3564 | 0.263 | 0.0005 |
| Our DFT code | r2scan+rvv10 | 500 | K12Ca2Pb2Se8O24F4 | 16.770 | 10 | −106688.59902 | 4.9303 9.2596 | 0.045 | 0.0009 |
| Our DFT code | r2scan+rvv10 | 500 | K12Ca2Pb2Se8O24F4 | 16.807 | 10 | −106688.60170 | 4.9034 9.2339 | 0.005 | 0.0019 |
| Our DFT code | r2scan+rvv10 | 500 | K12Ca2Pb2Se8O24F4 | 16.960 | 10 | −106687.97086 | 4.8482 9.1888 | 0.299 | 0.0012 |
| Our DFT code | r2scan+rvv10 | 500 | K12Ca2Pb2Se8O24F4 | 17.196 | 10 | −106688.01598 | 4.6816 9.0276 | 0.043 | 0.0017 |
| Our DFT code | r2scan+rvv10 | 500 | K12Ca2Pb2Se8O24F4 | 17.271 | 10 | −106688.02432 | 4.6327 8.9767 | −0.008 | 0.0013 |
| Our DFT code | r2scan+rvv10 | 500 | K12Ca2Pb2Se8O24F4 | 17.274 | 10 | −106688.02451 | 4.6309 8.9742 | −0.002 | 0.0014 |
| Our DFT code | r2scan+rvv10 | 500 | K12Ca2Pb2Se8O24F4 | 16.729 | 10 | −106688.93004 | 4.9516 9.2477 | −0.034 | 0.0006 |
| Our DFT code | r2scan+rvv10 | 500 | K12Ca2Pb2Se8O24F4 | 16.711 | 10 | −106688.92992 | 4.9640 9.2603 | −0.007 | 0.0014 |
| Our DFT code | r2scan+rvv10 | 500 | K12Ca2Pb2Se8O24F4 | 16.884 | 10 | −106688.27469 | 4.8769 9.2131 | 0.121 | 0.0011 |
| Our DFT code | r2scan+rvv10 | 500 | K12Ca2Pb2Se8O24F4 | 16.980 | 10 | −106688.28476 | 4.8086 9.1499 | 0.016 | 0.0010 |
| Our DFT code | r2scan+rvv10 | 500 | K12Ca2Pb2Se8O24F4 | 17.002 | 10 | −106688.28638 | 4.7930 9.1358 | 0.000 | 0.0019 |
| Our DFT code | r2scan+rvv10 | 500 | K12Ca2Pb2Se8O24F4 | 16.905 | 10 | −106688.44071 | 4.8489 9.1834 | −0.010 | 0.0012 |
